# Inelastic neutron scattering: Ge2Bi3Sb3F32, polymorph S38

The nominal charges in Ge2Bi3Sb3F32 are Ge +4, Bi +3, Sb +5 and F -1.

Inelastic neutron scattering of polymorph S38: peaks of a powder's coherent one-phonon spectrum at 20 K, from the learned potential's phonons, averaged over Q from 2 to 10 1/Å
A peak is a bin, 1.30 meV wide, that stands over three combined standard errors above the dip between it and any higher one. The search starts after the first bin that lies wholly above 0.1 THz, and at most the ten highest are listed. The spectrum is highest at 2.0 meV, with S = 0.3673 ±0.0098, but that bin doesn't pass this test, so the table omits it.
| Energy (meV) | THz | S (fm² per meV and atom) | Standard error of S over ten batches of directions |
| --- | --- | --- | --- |
| 8.5 | 2.04 | 0.1892 | ±0.0014 |
| 11.1 | 2.67 | 0.1799 | ±0.0017 |
| 22.8 | 5.50 | 0.0837 | ±0.0007 |
| 26.7 | 6.44 | 0.0672 | ±0.0009 |
| 34.5 | 8.33 | 0.0599 | ±0.0005 |
| 38.4 | 9.27 | 0.0530 | ±0.0006 |
| 48.8 | 11.79 | 0.0137 | ±0.0002 |
| 67.0 | 16.19 | 0.0196 | ±0.0002 |
| 78.7 | 19.02 | 0.0149 | ±0.0002 |
| 87.8 | 21.22 | 0.0182 | ±0.0002 |

Limits and warnings
The bars cover the sampling alone. Incoherent scattering, absorption, scattering by several phonons and the modes' widths are left out, as is which Q and E an instrument can reach.
With the force constants interpolated between the supercell's own wave vectors, S38 has imaginary modes down to 0.30i THz, which are left out of any sum that meets them. At q = (−4/9, −1/3, −1/9) in the conventional cell's reciprocal axes, interpolation gives 0.30i THz, and a supercell that holds that wave vector gives 0.13 THz. So that mode is an artefact of the interpolation. False softness tends to overstate the atoms' thermal motion, and makes other values that hang on the lowest modes less sure.
In S38 55% of the rms force at 300 K isn't harmonic, so its values at that temperature and above are rough.
No separate long-range electric term is added to the phonons, so the splitting of longitudinal from transverse optical modes is missing at Γ and rough near it.

Wall time and hardware
The phonons, the pair distributions and the neutron spectra together, in the learned potential, for S38 (40 atoms in the cell): 71 s on one H100 and 20 CPU cores, both shared with up to five other calculations.
